# Searches of neighbouring compositions: KEr3Te3Br18Cl4

DFT here is VASP in r²SCAN+rVV10. “The potential” is a learned interatomic potential.

KEr2Br2Cl5, as DFT relaxed it:
P-1; a 6.799, b 12.636, c 13.090, α 78.3, β 85.0, γ 89.6
K 2i 0.723 0.761 0.040
K 2i 0.243 0.190 0.461
Er 2i 0.284 0.899 0.250
Er 2i 0.779 0.098 0.238
Er 2i 0.203 0.590 0.261
Er 2i 0.704 0.405 0.250
Br 2i 0.524 0.713 0.307
Br 2i 0.452 0.238 0.198
Br 2i 0.750 0.215 0.408
Br 2i 0.234 0.782 0.090
Cl 2i 0.397 0.434 0.382
Cl 2i 0.024 0.745 0.343
Cl 2i 0.597 0.984 0.123
Cl 2i 0.032 0.999 0.369
Cl 2i 0.081 0.037 0.118
Cl 2i 0.518 0.974 0.375
Cl 2i 0.953 0.551 0.129
Cl 2i 0.912 0.477 0.382
Cl 2i 0.467 0.527 0.125
Cl 2i 0.951 0.286 0.152
K has 9 or 10 Br/Cl at 3.13–3.95 Å; Er has 7 Br/Cl at 2.63–2.95 Å.

The relaxation of KEr2Br2Cl5 on the coarser k-mesh, printed by the script:
step   energy/eV  volume/Å³  force/(eV/Å)  pressure/GPa  cycles
   1  -620.47125   1105.326        0.0653        -0.202       9
   2  -620.46887   1085.583        0.0675         0.199      11
   3  -620.48999   1096.833        0.0073         0.041      14

VASP's OSZICAR for KEr2Br2Cl5, on the final 4×2×2 k-mesh:
       N       E                     dE             d eps       ncg     rms          rms(c)
DAV:   1    -0.620538529152E+03   -0.62054E+03   -0.82258E+00  7856   0.130E+01    0.397E+00
DAV:   2    -0.620571524727E+03   -0.32996E-01   -0.64283E-01  9352   0.492E+00    0.262E+00
DAV:   3    -0.620567508476E+03    0.40163E-02   -0.10124E-01  9432   0.131E+00    0.104E+00
DAV:   4    -0.620569695789E+03   -0.21873E-02   -0.14700E-02  9496   0.707E-01    0.452E-01
DAV:   5    -0.620569488762E+03    0.20703E-03   -0.24827E-03  9408   0.206E-01    0.123E-01
DAV:   6    -0.620569537454E+03   -0.48692E-04   -0.51161E-04  8328   0.121E-01    0.626E-02
DAV:   7    -0.620569531341E+03    0.61135E-05   -0.53295E-05  5088   0.420E-02
   1 F= -.62056953E+03 E0= -.62056953E+03  d E =-.897993E-32

KEr2BrCl6, as DFT relaxed it:
P-1; a 6.813, b 12.512, c 12.587, α 89.9, β 89.0, γ 89.7
K 2i 0.297 0.203 0.539
K 2i 0.723 0.693 0.954
Er 2i 0.243 0.664 0.248
Er 2i 0.253 0.529 0.737
Er 2i 0.801 0.165 0.250
Er 2i 0.700 0.031 0.764
Br 2i 0.927 0.667 0.696
Br 2i 0.421 0.201 0.806
Cl 2i 0.966 0.598 0.383
Cl 2i 0.021 0.433 0.877
Cl 2i 0.517 0.426 0.615
Cl 2i 0.751 0.320 0.105
Cl 2i 0.578 0.304 0.356
Cl 2i 0.538 0.468 0.870
Cl 2i 0.572 0.035 0.372
Cl 2i 0.451 0.920 0.884
Cl 2i 0.944 0.936 0.626
Cl 2i 0.091 0.825 0.140
Cl 2i 0.236 0.821 0.393
Cl 2i 0.934 0.909 0.885
K has 9 or 10 Br/Cl at 3.18–3.73 Å; Er has 7 Br/Cl at 2.62–2.91 Å.

The relaxation of KEr2BrCl6 on the coarser k-mesh, printed by the script:
step   energy/eV  volume/Å³  force/(eV/Å)  pressure/GPa  cycles
   1  -594.13228   1083.475        0.0712        -0.267       9
   2  -594.13495   1063.325        0.0736         0.164      12
   3  -594.15411   1072.732        0.0151         0.052      14

VASP's OSZICAR for KEr2BrCl6, on the final 4×2×2 k-mesh:
       N       E                     dE             d eps       ncg     rms          rms(c)
DAV:   1    -0.594168903993E+03   -0.59417E+03   -0.82065E+00  7744   0.129E+01    0.421E+00
DAV:   2    -0.594217050238E+03   -0.48146E-01   -0.64292E-01  9464   0.490E+00    0.294E+00
DAV:   3    -0.594217862789E+03   -0.81255E-03   -0.84076E-02  9488   0.126E+00    0.968E-01
DAV:   4    -0.594219702864E+03   -0.18401E-02   -0.12855E-02  9504   0.646E-01    0.403E-01
DAV:   5    -0.594219596686E+03    0.10618E-03   -0.18629E-03  9440   0.184E-01    0.130E-01
DAV:   6    -0.594219646598E+03   -0.49912E-04   -0.51613E-04  8064   0.107E-01    0.603E-02
DAV:   7    -0.594219635523E+03    0.11075E-04   -0.61979E-05  5440   0.447E-02
   1 F= -.59421964E+03 E0= -.59421964E+03  d E =-.628701E-15

TeBr3Cl, as DFT relaxed it:
P1; a 7.353, b 9.168, c 10.281, α 76.1, β 84.0, γ 76.4
Te 0.742 0.784 0.221
Te 0.147 0.355 0.355
Te 0.258 0.223 0.776
Te 0.848 0.644 0.646
Br 0.701 0.058 0.239
Br 0.176 0.078 0.353
Br 0.825 0.921 0.647
Br 0.948 0.813 0.010
Br 0.913 0.306 0.617
Br 0.086 0.690 0.386
Br 0.540 0.712 0.501
Br 0.659 0.578 0.862
Br 0.459 0.290 0.499
Br 0.821 0.437 0.224
Br 0.437 0.818 0.114
Br 0.180 0.562 0.775
Cl 0.298 0.964 0.760
Cl 0.073 0.191 0.977
Cl 0.325 0.415 0.152
Cl 0.542 0.184 0.880
Te has 3 to 5 Br/Cl at 2.35–3.02 Å.

The relaxation of TeBr3Cl on the coarser k-mesh, printed by the script:
step   energy/eV  volume/Å³  force/(eV/Å)  pressure/GPa  cycles
   1  -290.60125    631.948        0.4015         1.257      18
   2  -290.62602    644.671        0.3947         0.974      10
   3  -290.69086    652.203        0.0537         0.089      10
   4  -290.69206    652.925        0.0164         0.034      10

VASP's OSZICAR for TeBr3Cl, on the final 3×3×3 k-mesh:
       N       E                     dE             d eps       ncg     rms          rms(c)
DAV:   1    -0.291298270738E+03   -0.29130E+03   -0.35382E+00  2687   0.835E+00    0.348E+00
DAV:   2    -0.290712584622E+03    0.58569E+00   -0.12464E+00  2694   0.398E+00    0.103E+01
DAV:   3    -0.290741349923E+03   -0.28765E-01   -0.13408E-01  2960   0.109E+00    0.811E+00
DAV:   4    -0.290725868118E+03    0.15482E-01   -0.15235E-02  3094   0.423E-01    0.646E+00
DAV:   5    -0.290721199442E+03    0.46687E-02   -0.20457E-02  2904   0.414E-01    0.380E+00
DAV:   6    -0.290720743994E+03    0.45545E-03   -0.32683E-03  2915   0.160E-01    0.333E+00
DAV:   7    -0.290720346560E+03    0.39743E-03   -0.25975E-04  3048   0.494E-02    0.310E+00
DAV:   8    -0.290719272575E+03    0.10740E-02   -0.16907E-03  3008   0.127E-01    0.206E+00
DAV:   9    -0.290719089908E+03    0.18267E-03   -0.66481E-04  3064   0.698E-02    0.165E+00
DAV:  10    -0.290719096921E+03   -0.70130E-05   -0.78541E-05  2872   0.253E-02    0.158E+00
DAV:  11    -0.290719070823E+03    0.26098E-04   -0.23590E-05  2552   0.166E-02    0.138E+00
DAV:  12    -0.290719018325E+03    0.52498E-04   -0.17862E-04  2912   0.469E-02    0.777E-01
DAV:  13    -0.290719000609E+03    0.17716E-04   -0.11795E-04  3112   0.304E-02    0.500E-01
DAV:  14    -0.290718992004E+03    0.86046E-05   -0.23044E-05  2368   0.147E-02    0.346E-01
DAV:  15    -0.290718985677E+03    0.63275E-05   -0.13071E-05  1824   0.125E-02    0.239E-01
DAV:  16    -0.290718983155E+03    0.25216E-05   -0.15546E-05  2168   0.119E-02
   1 F= -.29071898E+03 E0= -.29071898E+03  d E =-.185281E-14

Er2Te2Br13Cl, as DFT relaxed it:
P1; a 6.806, b 7.842, c 12.375, α 72.5, β 88.5, γ 73.1
Er 0.788 0.378 0.578
Er 0.219 0.595 0.426
Te 0.923 0.918 0.866
Te 0.078 0.064 0.143
Br 0.208 0.609 0.922
Br 0.795 0.373 0.092
Br 0.657 0.797 0.803
Br 0.499 0.727 0.510
Br 0.345 0.181 0.208
Br 0.511 0.247 0.491
Br 0.784 0.873 0.073
Br 0.066 0.531 0.640
Br 0.360 0.676 0.214
Br 0.937 0.952 0.361
Br 0.640 0.303 0.790
Br 0.069 0.021 0.648
Br 0.213 0.114 0.935
Cl 0.951 0.443 0.381
Er has 6 Br/Cl at 2.60–2.79 Å; Te has 5 Br at 2.51–2.96 Å.

The relaxation of Er2Te2Br13Cl on the coarser k-mesh, printed by the script:
step   energy/eV  volume/Å³  force/(eV/Å)  pressure/GPa  cycles
   1  -315.02803    596.837        0.3902         0.584      19
   2  -315.02906    608.851        0.3844         0.348      10
   3  -315.07762    602.298        0.0632         0.078      10
   4   -315.0788    601.277        0.0135         0.037      10

VASP's OSZICAR for Er2Te2Br13Cl, on the final 4×3×2 k-mesh:
       N       E                     dE             d eps       ncg     rms          rms(c)
DAV:   1    -0.315413902425E+03   -0.31541E+03   -0.37457E+00  4400   0.117E+01    0.515E+00
DAV:   2    -0.315091641213E+03    0.32226E+00   -0.79465E-01  3544   0.352E+00    0.788E+00
DAV:   3    -0.315120960152E+03   -0.29319E-01   -0.87786E-02  4056   0.133E+00    0.756E+00
DAV:   4    -0.315160214161E+03   -0.39254E-01   -0.22340E-02  4248   0.706E-01    0.108E+01
DAV:   5    -0.315099940689E+03    0.60273E-01   -0.45774E-01  4544   0.320E+00    0.706E+00
DAV:   6    -0.315094362759E+03    0.55779E-02   -0.13086E-01  3712   0.113E+00    0.594E+00
DAV:   7    -0.315096401731E+03   -0.20390E-02   -0.59255E-03  4040   0.388E-01    0.636E+00
DAV:   8    -0.315093180417E+03    0.32213E-02   -0.59993E-04  4240   0.129E-01    0.598E+00
DAV:   9    -0.315078578859E+03    0.14602E-01   -0.34320E-02  4328   0.734E-01    0.224E+00
DAV:  10    -0.315078994542E+03   -0.41568E-03   -0.14381E-02  3816   0.404E-01    0.914E-01
DAV:  11    -0.315078936985E+03    0.57557E-04   -0.79201E-04  4448   0.166E-01    0.678E-01
DAV:  12    -0.315078902925E+03    0.34060E-04   -0.34355E-05  3344   0.257E-02    0.620E-01
DAV:  13    -0.315078763375E+03    0.13955E-03   -0.11323E-03  3952   0.135E-01    0.372E-01
DAV:  14    -0.315078720365E+03    0.43010E-04   -0.54707E-04  4008   0.104E-01    0.921E-02
DAV:  15    -0.315078735200E+03   -0.14835E-04   -0.11996E-04  3512   0.396E-02    0.945E-02
DAV:  16    -0.315078715470E+03    0.19729E-04   -0.53477E-05  3152   0.287E-02    0.856E-02
DAV:  17    -0.315078713499E+03    0.19710E-05   -0.16066E-05  2048   0.189E-02
   1 F= -.31507871E+03 E0= -.31507871E+03  d E =-.978415E-22

TeCl4, as DFT relaxed it:
C2/c; a 16.750, b 10.393, c 14.963, α 90.0, β 116.8, γ 90.0
Te 8f 0.357 0.523 0.179
Te 8f 0.999 0.731 0.108
Cl 8f 0.500 0.510 0.381
Cl 8f 0.618 0.761 0.055
Cl 8f 0.133 0.751 0.812
Cl 8f 0.247 0.009 0.256
Cl 8f 0.500 0.006 0.123
Cl 8f 0.252 0.482 0.510
Cl 8f 0.365 0.244 0.182
Cl 8f 0.113 0.741 0.058
Te has 3 Cl at 2.34–2.36 Å.

The relaxation of TeCl4 on the coarser k-mesh, printed by the script:
step   energy/eV  volume/Å³  force/(eV/Å)  pressure/GPa  cycles
   1  -416.50081    1342.61        0.1303        -1.001      21
   2  -416.62047   1315.937        0.1244        -0.943       9
   3  -416.81017   1272.125        0.1097          -0.8       9
   4  -416.95398   1231.763        0.0949         -0.61       9
   5  -417.04709   1195.783        0.0638        -0.323       9
   6  -417.07999   1162.857        0.0127         0.083       9

VASP's OSZICAR for TeCl4, on the final 3×3×2 k-mesh:
       N       E                     dE             d eps       ncg     rms          rms(c)
DAV:   1    -0.418150247696E+03   -0.41815E+03   -0.70522E+00  3882   0.930E+00    0.988E+00
DAV:   2    -0.417084857064E+03    0.10654E+01   -0.23604E+00  3754   0.415E+00    0.164E+01
DAV:   3    -0.417195055690E+03   -0.11020E+00   -0.20762E-01  4058   0.122E+00    0.158E+01
DAV:   4    -0.417204178379E+03   -0.91227E-02   -0.17492E-02  4498   0.282E-01    0.172E+01
DAV:   5    -0.417086056640E+03    0.11812E+00   -0.54654E-01  4188   0.171E+00    0.955E+00
DAV:   6    -0.417095067657E+03   -0.90110E-02   -0.14293E-01  4056   0.722E-01    0.118E+01
DAV:   7    -0.417091117829E+03    0.39498E-02   -0.45203E-03  4544   0.153E-01    0.108E+01
DAV:   8    -0.417094642737E+03   -0.35249E-02   -0.74865E-04  4376   0.697E-02    0.117E+01
DAV:   9    -0.417074861595E+03    0.19781E-01   -0.45131E-02  4520   0.493E-01    0.405E+00
DAV:  10    -0.417075071134E+03   -0.20954E-03   -0.18775E-02  4376   0.283E-01    0.140E+00
DAV:  11    -0.417075100836E+03   -0.29702E-04   -0.85167E-04  4128   0.736E-02    0.199E+00
DAV:  12    -0.417075114259E+03   -0.13423E-04   -0.13720E-04  3736   0.350E-02    0.128E+00
DAV:  13    -0.417075096407E+03    0.17852E-04   -0.77263E-04  4000   0.712E-02    0.233E-01
DAV:  14    -0.417075071000E+03    0.25407E-04   -0.34825E-04  3976   0.430E-02    0.384E-01
DAV:  15    -0.417075054853E+03    0.16147E-04   -0.41584E-05  2824   0.165E-02    0.352E-01
DAV:  16    -0.417075032784E+03    0.22069E-04   -0.37822E-05  3064   0.159E-02    0.123E-01
DAV:  17    -0.417075026960E+03    0.58241E-05   -0.39319E-05  3104   0.155E-02
   1 F= -.41707503E+03 E0= -.41707503E+03  d E =-.447455E-21

ErCl3, as DFT relaxed it:
R-3c; a 6.409, b 6.409, c 17.951, α 90.0, β 90.0, γ 120.0
Er 6b 0.667 0.333 0.333
Cl 18e 0.667 0.667 0.417
Er has 6 Cl at 2.61 Å.

The relaxation of ErCl3 on the coarser k-mesh, printed by the script:
step   energy/eV  volume/Å³  force/(eV/Å)  pressure/GPa  cycles
   1  -122.95508    224.338        0.1209        -0.107       8
   2  -122.98244    219.876         0.119         0.154       9
   3  -122.99905    208.079        0.1032         0.098       9
   4  -123.01413    214.339        0.0193         0.011      12
   5  -123.01583    212.875        0.0056         0.077      10

VASP's OSZICAR for ErCl3, on the final 5×5×4 k-mesh:
       N       E                     dE             d eps       ncg     rms          rms(c)
DAV:   1    -0.123012014583E+03   -0.12301E+03   -0.16328E+00  4832   0.113E+01    0.229E+00
DAV:   2    -0.123015719745E+03   -0.37052E-02   -0.46032E-02  4824   0.188E+00    0.137E+00
DAV:   3    -0.123015905858E+03   -0.18611E-03   -0.66424E-03  4936   0.623E-01    0.328E-01
DAV:   4    -0.123015938675E+03   -0.32817E-04   -0.66378E-04  5152   0.199E-01    0.756E-02
DAV:   5    -0.123015917057E+03    0.21618E-04   -0.11827E-04  5504   0.717E-02    0.277E-02
DAV:   6    -0.123015920965E+03   -0.39075E-05   -0.76337E-06  3472   0.188E-02    0.128E-02
DAV:   7    -0.123015920634E+03    0.33118E-06   -0.11140E-06  2472   0.160E-02
   1 F= -.12301592E+03 E0= -.12301592E+03  d E =-.927183E-18

The lowest states of the two searches for ErTeBr6Cl, in the potential:
group  atoms  Å³/atom  meV/atom
P1        18    32.44       0.0
P1        18    32.59       0.1
P1        18    32.47       0.3
P1        18    32.48       0.8
P1        18    32.54       3.5
P1        18    32.83       5.1
P1        18    33.19       6.7
P1        18    33.46       9.9
P1        18    33.48      10.3
P1        18    33.73      12.5
P-1       18    34.19      12.9
P1        18    33.36      13.8

The lowest of them:
P1; a 6.837, b 7.338, c 13.126, α 99.6, β 91.3, γ 115.3
Er 0.304 0.083 0.091
Er 0.714 0.924 0.916
Te 0.638 0.785 0.308
Te 0.351 0.222 0.700
Br 0.436 0.720 0.462
Br 0.540 0.290 0.543
Br 0.263 0.421 0.188
Br 0.739 0.580 0.816
Br 0.861 0.839 0.099
Br 0.301 0.728 0.970
Br 0.148 0.428 0.678
Br 0.054 0.882 0.612
Br 0.715 0.278 0.035
Br 0.937 0.123 0.397
Br 0.614 0.996 0.732
Br 0.839 0.579 0.335
Cl 0.139 0.139 0.915
Cl 0.394 0.010 0.264
Er has 6 Br/Cl at 2.54–2.84 Å; Te has 3 Br at 2.46–2.51 Å.

The lowest states of the two searches for Er2TeBr10, in the potential:
group  atoms  Å³/atom  meV/atom
P-1       26    33.61       0.0
P1        26    34.72       5.0
P1        26    33.85      12.6
P-1       52    34.81      12.8
P1        26    34.02      14.2
P-1       26    34.88      14.2
P-1       26    34.97      14.2
P-1       26    34.36      21.3
P-1       26    32.47      26.7
P1        13    34.12      26.7
P1        26    34.23      28.0
Cc        26    34.71      28.7

The lowest of them:
P-1; a 7.773, b 9.948, c 11.697, α 105.0, β 90.0, γ 90.0
Er 2i 0.122 0.950 0.840
Er 2i 0.878 0.452 0.340
Te 2i 0.587 0.751 0.250
Br 2i 0.129 0.867 0.050
Br 2i 0.877 0.749 0.750
Br 2i 0.870 0.948 0.353
Br 2i 0.615 0.860 0.060
Br 2i 0.370 0.926 0.352
Br 2i 0.870 0.366 0.549
Br 2i 0.615 0.642 0.441
Br 2i 0.632 0.251 0.249
Br 2i 0.630 0.424 0.851
Br 2i 0.130 0.446 0.853
Er has 6 Br at 2.70–2.82 Å; Te has 6 Br at 2.49–2.99 Å.

The lowest states of the two searches for ErTe2Br11, in the potential:
group  atoms  Å³/atom  meV/atom
P1        28    33.36       0.0
P1        28    34.04       3.6
Cc        28    33.54       4.3
P1        28    34.28       7.9
P1        28    33.96       8.0
P1        14    35.36       8.2
P1        28    35.05       9.0
P1        28    34.45       9.4
P1        28    34.47       9.4
P1        28    34.20       9.5
P21       28    34.25      10.1
P1        28    33.67      10.6

The lowest of them:
P1; a 6.803, b 10.411, c 13.549, α 89.7, β 79.0, γ 82.6
Er 0.262 0.266 0.252
Er 0.261 0.267 0.752
Te 0.048 0.972 0.447
Te 0.689 0.490 0.308
Te 0.047 0.972 0.947
Te 0.688 0.490 0.808
Br 0.759 0.602 0.459
Br 0.983 0.866 0.295
Br 0.607 0.338 0.143
Br 0.228 0.778 0.513
Br 0.535 0.692 0.238
Br 0.893 0.241 0.375
Br 0.434 0.045 0.324
Br 0.170 0.149 0.096
Br 0.060 0.509 0.194
Br 0.334 0.426 0.411
Br 0.712 0.955 0.055
Br 0.757 0.603 0.959
Br 0.982 0.866 0.795
Br 0.606 0.339 0.643
Br 0.227 0.777 0.013
Br 0.534 0.692 0.738
Br 0.892 0.241 0.876
Br 0.433 0.045 0.823
Br 0.168 0.150 0.596
Br 0.059 0.510 0.694
Br 0.333 0.426 0.911
Br 0.713 0.954 0.556
Er has 6 Br at 2.66–2.90 Å; Te has 3 or 5 Br at 2.48–2.92 Å.

The lowest states of the two searches for Er3TeBr13, in the potential:
group  atoms  Å³/atom  meV/atom
P-1       34    33.82       0.0
P1        34    36.79      12.4
P1        34    36.99      14.0
P1        34    37.21      14.4
P1        34    34.70      17.3
P1        34    33.63      19.7
P1        34    35.79      23.2
P1        34    35.30      26.5
P1        34    35.81      26.7
P1        34    35.20      30.6
P1        34    35.58      30.7
P1        34    35.74      31.7

The lowest of them:
P-1; a 6.902, b 12.639, c 13.514, α 91.1, β 98.7, γ 99.0
Er 2i 0.462 0.848 0.287
Er 2i 0.996 0.012 0.254
Er 2i 0.609 0.465 0.639
Te 2i 0.939 0.685 0.848
Br 2i 0.693 0.272 0.566
Br 2i 0.541 0.656 0.212
Br 2i 0.863 0.879 0.908
Br 2i 0.010 0.502 0.243
Br 2i 0.784 0.593 0.986
Br 2i 0.241 0.434 0.520
Br 2i 0.629 0.964 0.635
Br 2i 0.374 0.043 0.864
Br 2i 0.164 0.107 0.600
Br 2i 0.095 0.827 0.170
Br 2i 0.544 0.650 0.723
Br 2i 0.716 0.288 0.056
Br 2i 0.083 0.800 0.677
Er has 6 Br at 2.70–2.83 Å; Te has 6 Br at 2.50–2.97 Å.

The lowest states of the two searches for Er2Te2Br13Cl, in the potential:
group  atoms  Å³/atom  meV/atom
P1        18    33.16       0.0
P1        36    33.19       0.4
P1        18    33.23       0.7
P1        36    33.18       3.1
P1        36    33.18       3.2
P1        36    33.18       3.2
P1        18    32.68      16.1
P1        36    32.67      18.4
P1        36    32.69      18.5
P1        36    32.69      18.5
P1        36    32.69      18.5
P1        36    32.70      18.5

The lowest of them:
P1; a 6.807, b 7.785, c 12.343, α 72.8, β 87.8, γ 73.1
Er 0.787 0.374 0.580
Er 0.221 0.598 0.425
Te 0.918 0.917 0.868
Te 0.083 0.065 0.141
Br 0.199 0.612 0.920
Br 0.802 0.370 0.095
Br 0.657 0.796 0.806
Br 0.502 0.728 0.510
Br 0.345 0.182 0.206
Br 0.510 0.246 0.490
Br 0.783 0.868 0.072
Br 0.065 0.529 0.640
Br 0.364 0.674 0.212
Br 0.943 0.956 0.361
Br 0.634 0.306 0.791
Br 0.064 0.016 0.648
Br 0.213 0.121 0.936
Cl 0.954 0.443 0.381
Er has 6 Br/Cl at 2.61–2.79 Å; Te has 4 or 5 Br at 2.47–2.97 Å.

The lowest states of the two searches for ErTeBr4Cl3, in the potential:
group  atoms  Å³/atom  meV/atom
P-1       18    31.21       0.0
P1        18    30.99       0.0
P1        18    31.05       1.6
P1        18    31.13       1.8
P1        18    31.21       2.6
P-1       18    31.69       4.6
P1        36    31.82      13.3
P1        36    31.65      13.5
P1        36    31.77      13.7
P1        36    31.81      13.9
P1        36    31.75      15.9
P1        36    31.76      16.2

The lowest of them:
P-1; a 6.757, b 7.204, c 13.121, α 101.0, β 90.5, γ 115.7
Er 2i 0.797 0.586 0.583
Te 2i 0.149 0.283 0.799
Br 2i 0.943 0.205 0.952
Br 2i 0.889 0.514 0.769
Br 2i 0.646 0.926 0.179
Br 2i 0.553 0.370 0.107
Cl 2i 0.633 0.641 0.409
Cl 2i 0.781 0.923 0.677
Cl 2i 0.805 0.240 0.472
Er has 6 Br/Cl at 2.55–2.71 Å; Te has 3 Br at 2.46–2.50 Å.

The lowest states of the two searches for KErTeBr8, in the potential:
group  atoms  Å³/atom  meV/atom
P-1       22    33.85       0.0
P-1       44    34.03       3.2
P-1       44    34.03       3.2
P-1       44    33.94       3.2
P-1       22    33.95       3.4
P-1       22    33.94       3.4
P-1       22    33.96       3.5
P-1       22    33.93       3.5
P-1       22    33.91       3.6
P-1       22    33.17       4.6
P-1       44    33.09       6.1
P-1       22    33.95       7.9

The lowest of them:
P-1; a 7.181, b 7.790, c 13.864, α 96.7, β 97.9, γ 101.3
K 2i 0.759 0.234 0.519
Er 2i 0.256 0.448 0.063
Te 2i 0.186 0.215 0.315
Br 2i 0.490 0.740 0.011
Br 2i 0.066 0.045 0.656
Br 2i 0.007 0.356 0.885
Br 2i 0.066 0.576 0.661
Br 2i 0.444 0.513 0.255
Br 2i 0.438 0.005 0.311
Br 2i 0.048 0.139 0.114
Br 2i 0.312 0.303 0.505
K has 9 Br at 3.31–3.93 Å; Er has 6 Br at 2.75–2.80 Å; Te has 6 Br at 2.54–2.95 Å.

The lowest states of the two searches for KEr2BrCl6, in the potential:
group  atoms  Å³/atom  meV/atom
P-1       40    27.09       0.0
P1        40    27.10       0.2
P-1       40    27.22       0.5
P-1       40    27.23       0.5
P1        40    27.09       0.7
P1        40    27.04       0.8
P1        40    27.09       0.8
P1        40    27.22       0.9
P1        40    27.21       1.0
P1        60    27.31       1.2
P1        40    27.23       1.3
P1        40    27.19       1.4

The lowest of them:
P-1; a 6.837, b 12.587, c 12.590, α 89.8, β 89.8, γ 89.3
K 2i 0.704 0.462 0.795
K 2i 0.279 0.046 0.306
Er 2i 0.756 0.753 0.335
Er 2i 0.747 0.262 0.471
Er 2i 0.199 0.749 0.835
Er 2i 0.300 0.237 0.969
Br 2i 0.070 0.305 0.332
Br 2i 0.573 0.191 0.799
Cl 2i 0.031 0.618 0.403
Cl 2i 0.978 0.123 0.567
Cl 2i 0.487 0.384 0.575
Cl 2i 0.250 0.894 0.679
Cl 2i 0.424 0.646 0.695
Cl 2i 0.462 0.130 0.532
Cl 2i 0.426 0.628 0.965
Cl 2i 0.547 0.116 0.082
Cl 2i 0.058 0.375 0.064
Cl 2i 0.916 0.858 0.174
Cl 2i 0.760 0.608 0.179
Cl 2i 0.065 0.115 0.091
K has 9 or 10 Br/Cl at 3.18–3.77 Å; Er has 7 Br/Cl at 2.63–2.90 Å.

The lowest states of the two searches for KEr2Br2Cl5, in the potential:
group  atoms  Å³/atom  meV/atom
P-1       40    27.63       0.0
P-1       40    27.63       0.0
P1        40    27.67       0.8
P1        40    27.65       0.9
P1        40    27.66       0.9
P1        40    27.66       1.0
P1        40    27.65       1.1
P1        40    27.65       1.1
P1        40    27.66       1.4
P1        40    27.66       1.4
P1        40    27.66       1.4
P-1       20    27.67       1.5

The lowest of them:
P-1; a 6.824, b 12.709, c 13.075, α 78.1, β 85.1, γ 89.7
K 2i 0.725 0.761 0.040
K 2i 0.241 0.192 0.461
Er 2i 0.284 0.900 0.251
Er 2i 0.779 0.097 0.238
Er 2i 0.205 0.591 0.260
Er 2i 0.706 0.404 0.249
Br 2i 0.520 0.714 0.308
Br 2i 0.458 0.239 0.196
Br 2i 0.749 0.214 0.407
Br 2i 0.236 0.782 0.091
Cl 2i 0.399 0.434 0.380
Cl 2i 0.022 0.745 0.342
Cl 2i 0.594 0.985 0.123
Cl 2i 0.033 0.999 0.370
Cl 2i 0.078 0.036 0.118
Cl 2i 0.518 0.974 0.375
Cl 2i 0.956 0.550 0.127
Cl 2i 0.915 0.476 0.381
Cl 2i 0.471 0.529 0.124
Cl 2i 0.955 0.285 0.154
K has 9 or 10 Br/Cl at 3.15–3.94 Å; Er has 7 Br/Cl at 2.63–2.93 Å.

The lowest states of the two searches for TeBr3Cl, in the potential:
group  atoms  Å³/atom  meV/atom
P1        20    31.60       0.0
P1        20    31.57       0.2
P1        20    31.56       0.5
P1        20    31.62       0.6
P-1       20    31.51       0.6
P1        20    31.59       0.6
P1        20    31.77       4.1
P1        20    31.91       4.2
P1        20    31.67       4.5
P1        20    31.86       4.6
P1        20    31.77       4.8
P1        20    31.74       4.8

The lowest of them:
P1; a 7.274, b 8.988, c 10.218, α 76.4, β 84.5, γ 77.0
Te 0.743 0.782 0.221
Te 0.146 0.354 0.356
Te 0.256 0.225 0.776
Te 0.849 0.646 0.645
Br 0.702 0.059 0.237
Br 0.176 0.074 0.354
Br 0.826 0.925 0.646
Br 0.946 0.812 0.011
Br 0.911 0.300 0.619
Br 0.088 0.696 0.384
Br 0.539 0.713 0.505
Br 0.663 0.579 0.861
Br 0.460 0.290 0.495
Br 0.822 0.430 0.222
Br 0.439 0.817 0.112
Br 0.180 0.568 0.778
Cl 0.296 0.964 0.761
Cl 0.073 0.192 0.975
Cl 0.322 0.414 0.153
Cl 0.540 0.185 0.882
Te has 3 or 4 Br/Cl at 2.32–2.97 Å.
